# Local structure and the atoms' vibrations: Th4Sc2Pd2O13, polymorph S3

The nominal charges in Th4Sc2Pd2O13 are Th +4, Sc +3, Pd +2 and O -2.

Local structure and the atoms' vibrations of polymorph S3: near contacts, from PET-OMat's harmonic phonons
| Pair | Contacts in the primitive cell | Mean length (Å) | Static variance (Å²) | Thermal σ² at 20 K (Å²) | At 300 K | Range of lengths (Å) | Range of σ² at 300 K |
| --- | --- | --- | --- | --- | --- | --- | --- |
| Sc–O from 2.03 Å | 22 | 2.132 | 0.0035 | 0.0038 | 0.0063 | 2.032 to 2.268 | 0.0038 to 0.0156 |
| Sc–O from 2.47 Å | 1 | 2.470 | 0.0000 | 0.0060 | 0.0150 | 2.470 to 2.470 | 0.0150 to 0.0150 |
| Pd–O | 16 | 2.050 | 0.0027 | 0.0026 | 0.0036 | 1.993 to 2.224 | 0.0027 to 0.0080 |
| Th–O | 63 | 2.434 | 0.0042 | 0.0036 | 0.0069 | 2.341 to 2.793 | 0.0047 to 0.0235 |

The atoms' vibrations in S3, where β is the reduced partition function ratio for a nominal isotope one unit heavier than the element's mean mass
| Element | Kinetic energy at 300 K (meV) | Mean force constant (N/m) | 1000 ln β per mass unit at 300 K | At 600 K |
| --- | --- | --- | --- | --- |
| O | 50.29 | 158 | 26.21 | 6.95 |
| Sc | 44.72 | 223 | 5.00 | 1.30 |
| Pd | 42.14 | 300 | 1.21 | 0.32 |
| Th | 40.20 | 267 | 0.24 | 0.06 |

Limits and warnings
The motion is harmonic, so the peaks are symmetric. These values have no error bar of their own.
No separate long-range electric term is added to the phonons, so the splitting of longitudinal from transverse optical modes is missing at Γ and rough near it.

Potential
The potential here is PET-OMat (pet-omat-s v1.0.0), an open one that learned PBE and covers these elements. It has no spin–orbit coupling, and no bar covers that. Th is given a mass of 232.04, and the heat and damage of radioactive decay are left out.

Wall time and hardware
The phonons, the pair distributions and the neutron spectra together, in PET-OMat, for S3 (42 atoms in the cell): 169 s on 60 CPU cores, of which the potential used 32.
